# Thermoelectric transport: Ho2Re3H18, polymorph S10

The nominal charges in Ho2Re3H18 are Ho +3, Re +4 and H -1.

Seebeck coefficient from the bands alone at 300 K, by net doping, for S10 with a gap of 1.46 eV, in μV/K (VASP, r²SCAN without spin–orbit coupling; BoltzTraP2; ± is the largest change with a tenth of the k-points left out)
| State | Carriers | 10¹⁸ per cm³ | 10¹⁹ | 10²⁰ | 10¹⁹, with the rate following the density of states |
| --- | --- | --- | --- | --- | --- |
| S10 | holes (too heavy for band transport) | +653 | +455 ± 4 | +258 | +417 |
| S10 | electrons | −617 | −420 ± 2 | −227 | −354 |

No power factor or zT
Neither is given for holes and electrons, since their scattering wasn't calculated.
